# Thermal expansion and heat capacity: TbPrHf2F14, polymorph S71

The nominal charges in TbPrHf2F14 are Tb +3, Pr +3, Hf +4 and F -1.

Thermal expansion and heat capacity of polymorph S71, from harmonic phonons in the learned potential
| At 300 K | Value | Error bar | The bar covers |
| --- | --- | --- | --- |
| Volume expansion, first order (10⁻⁶/K) | 62.8 | ±7.9 | supercell, mesh and strain; the two theories |
| Volume expansion, quasi-harmonic over volume (10⁻⁶/K) | 58.3 | ±6.4 | the two theories; the fit's range |
| Grüneisen parameter, αBV/Cv | 0.70 | ±0.09 | supercell, mesh and strain; the two theories |
| Cp (J/(K mol of atoms)) | 21.52 | ±0.09 | supercell, mesh and strain; the expansion's bar |
| Vibrational entropy (J/(K mol of atoms)) | 25.66 | ±0.01 | supercell, mesh and strain |
| Static bulk modulus (GPa) | 27.9 | ±0.1 | supercell, mesh and strain |
| Bulk modulus, quasi-harmonic over volume (GPa) | 26.6 | ±1.1 | the fit's range |
| Cp (J/(g K)) | 0.420 | ±0.002 | supercell, mesh and strain; the expansion's bar |
| Debye temperature of the hot limit, from the mean square frequency (K) | 574 | not calculated | nothing |

Linear expansion of S71 at 300 K, to first order (10⁻⁶/K)
| Run | Along a | Along b | Along c | Least principal value | Middle | Greatest |
| --- | --- | --- | --- | --- | --- | --- |
| Main | 42.3 | 39.3 | −2.5 | −16.7 | 29.1 | 50.4 |
| Repeated with other settings | 29.9 | 35.2 | 4.4 | −6.7 | 21.4 | 41.7 |

Against temperature
| T (K) | Volume expansion, first order (10⁻⁶/K) | Volume expansion, quasi-harmonic over volume (10⁻⁶/K) | Cp, first order (J/(g K)) | Bulk modulus, quasi-harmonic over volume (GPa) |
| --- | --- | --- | --- | --- |
| 100 | 38.5 | 33.7 | 0.211 | 27.4 |
| 200 | 56.4 | 51.4 | 0.356 | 27.0 |
| 300 | 62.8 | 58.3 | 0.420 | 26.6 |
| 400 | 65.6 | 61.5 | 0.451 | 26.2 |
| 600 | 67.8 | 64.8 | 0.479 | 25.4 |

Sources of the error bar on the first-order volume expansion of S71, added in quadrature
| Source | Arithmetic | Change (10⁻⁶/K) |
| --- | --- | --- |
| supercell, mesh and strain | 56.34 − 62.83 | −6.49 |
| the two theories | 58.25 − 62.83 | −4.58 |

Limits and warnings
No bar covers anharmonicity beyond the quasi-harmonic level or the functional's error.
No separate long-range electric term is added to the phonons, so the splitting of longitudinal from transverse optical modes is missing at Γ and rough near it.
Values above room temperature assume that the phase survives.

Wall time and hardware
The relaxation and the phonons at rest, under strain and at each volume, with their tests, in the learned potential, for S71 (36 atoms in the cell): 148 s on one H100 and 20 CPU cores, both shared with up to five other calculations.
